# Charges and bonding: CsRbTlCoCl6, polymorph S432

The nominal charges in CsRbTlCoCl6 are Cs +1, Rb +1, Tl +1, Co +3 and Cl -1.

Charges and bonding of CsRbTlCoCl6 in polymorph S432
Structure: S432 (P1), 40 atoms
Spins: parallel, as relaxed; U − J: Co 2.2 eV, as calculated in VASP for this composition, chosen within the range tried to match HSE06's moment
Method: Bader basins of the density in r²SCAN+U with rVV10, by critic2

Bader charges (e) and basin volumes (Å³), as each element's mean (± is the change with lighter settings and to HSE06, and at least 0.01)
Cs: +0.88 ± 0.01, nominal charge +1, volume 37.7
Rb: +0.88 ± 0.01, nominal charge +1, volume 30.3, sites from +0.88 to +0.89
Tl: +1.06 ± 0.02, nominal charge +1, volume 24.9, sites from +0.74 to +1.37
Co: +1.23 ± 0.01, nominal charge +3, volume 11.4, sites from +1.20 to +1.26
Cl: -0.68 ± 0.01, nominal charge -1, volume 33.0, sites from -0.74 to -0.61
Nominal charges are assumed with the formula, for every polymorph alike, and need not be this structure's oxidation states

Hirshfeld charges (e), as each element's mean
Cs +0.22, Rb +0.25, Tl +0.38, Co +0.23, Cl -0.18

Least density on the line between neighbours (e/Å³), as a mean, with their mean distance and the ELF there
Co–Cl: 0.40 at 2.38 Å, ELF 0.17
Tl–Cl: 0.27 at 2.84 Å, ELF 0.17
Co–Co: 0.11 at 3.06 Å, ELF 0.07
Tl–Co: 0.10 at 3.36 Å, ELF 0.06
Rb–Cl: 0.06 at 3.45 Å, ELF 0.03
Cs–Cl: 0.05 at 3.68 Å, ELF 0.03
Rb–Co: 0.03 at 3.85 Å, ELF 0.02
Cs–Tl: 0.02 at 4.35 Å, ELF 0.01

Range of the smooth density's electrostatic energy at the nuclei, among each element's sites (eV; not core levels: no exchange, correlation or one-centre terms)
Cs 0.76, Rb 0.76, Tl 1.86, Co 0.81, Cl 1.65

Moments of 0.1 μB or more, in spheres (radii Co 1.01 Å; the spin outside is missed, so projected moments can be larger)
Co +2.63, +2.62, +2.59, +2.58

Wall time and hardware
r²SCAN+rVV10+U, self-consistent (for the charges; the 2 passes that it took to settle the electrons), in VASP at 600 eV, 40 atoms of S432 (P1), 5 k-points, 228 bands: 13827 s on 16 CPU cores (AMD EPYC)
r²SCAN+rVV10+U, ELF of converged orbitals (for the charges), in VASP at 600 eV, 40 atoms of S432 (P1), 5 k-points, 228 bands: 23 s on 16 CPU cores (AMD EPYC)
r²SCAN+U, self-consistent (for the charges' error bars; the 2 passes that it took to settle the electrons), in VASP at 500 eV, 40 atoms of S432 (P1), 4 k-points, 226 bands: 1667 s on 16 CPU cores (AMD EPYC)
r²SCAN+U, self-consistent (for the charges' error bars), in VASP at 500 eV, 40 atoms of S432 (P1), 4 k-points, 228 bands: 2484 s on 16 CPU cores (AMD EPYC)
HSE06, self-consistent from converged r²SCAN+U orbitals (for the charges' error bars), in VASP at 500 eV, 40 atoms of S432 (P1), 4 k-points, 208 bands: 6097 s on 16 CPU cores (AMD EPYC)
Bader basins in critic2, 40 atoms of S432 (P1), grid 128×128×450: 27.4 s with 16 CPU threads (AMD EPYC)
Hirshfeld charges in critic2, 40 atoms of S432 (P1), grid 128×128×450: 44.9 s with 16 CPU threads (AMD EPYC)
